# Phonons of Mg2P2O7 in DFT: Mg2SbP3O12

Calculated with VASP (r²SCAN+rVV10) and phonopy.

## The displacements

| Run | Atom | Displacement (Å) | Energy above the undisplaced cell (meV) | Restoring force over displacement (eV/Å²) | Electronic steps |
| --- | --- | --- | --- | --- | --- |
| 1 | O 1 | 0.0081 0.0000 −0.0183 | 3.91 | 18.636 | 10 |
| 2 | O 1 | 0.0129 0.0153 −0.0000 | 3.52 | 17.035 | 10 |
| 3 | O 1 | 0.0129 −0.0153 −0.0000 | 4.19 | 19.242 | 10 |
| 4 | O 9 | 0.0081 0.0000 −0.0183 | 6.81 | 32.636 | 10 |
| 5 | O 9 | 0.0129 0.0153 −0.0000 | 4.51 | 21.535 | 10 |
| 6 | O 9 | 0.0129 −0.0153 −0.0000 | 5.55 | 26.947 | 10 |
| 7 | O 17 | 0.0081 0.0000 −0.0183 | 5.51 | 25.946 | 10 |
| 8 | O 17 | 0.0129 0.0153 −0.0000 | 5.23 | 25.325 | 10 |
| 9 | O 17 | 0.0129 −0.0153 −0.0000 | 6.14 | 29.394 | 10 |
| 10 | O 25 | 0.0081 0.0000 −0.0183 | 3.63 | 17.165 | 10 |
| 11 | O 25 | 0.0129 0.0153 −0.0000 | 7.87 | 37.547 | 10 |
| 12 | O 25 | 0.0129 −0.0153 −0.0000 | 3.65 | 17.668 | 10 |
| 13 | O 33 | 0.0081 0.0000 −0.0183 | 5.58 | 26.796 | 10 |
| 14 | O 33 | 0.0129 0.0153 −0.0000 | 6.05 | 29.134 | 10 |
| 15 | O 33 | 0.0129 −0.0153 −0.0000 | 3.45 | 17.264 | 10 |
| 16 | O 41 | 0.0081 0.0000 −0.0183 | 5.42 | 26.049 | 10 |
| 17 | O 41 | 0.0129 0.0153 −0.0000 | 3.92 | 19.456 | 10 |
| 18 | O 41 | 0.0129 −0.0153 −0.0000 | 5.89 | 28.792 | 10 |
| 19 | O 49 | 0.0081 0.0000 −0.0183 | 3.31 | 15.330 | 10 |
| 20 | O 49 | 0.0129 0.0153 −0.0000 | 3.12 | 14.546 | 10 |
| 21 | O 49 | 0.0129 −0.0153 −0.0000 | 10.78 | 51.971 | 10 |
| 22 | Mg 57 | 0.0081 0.0000 −0.0183 | 1.84 | 8.555 | 10 |
| 23 | Mg 57 | 0.0129 0.0153 −0.0000 | 2.92 | 14.084 | 10 |
| 24 | Mg 57 | 0.0129 −0.0153 −0.0000 | 2.94 | 13.853 | 10 |
| 25 | Mg 65 | 0.0081 0.0000 −0.0183 | 1.73 | 7.987 | 10 |
| 26 | Mg 65 | 0.0129 0.0153 −0.0000 | 2.05 | 9.649 | 10 |
| 27 | Mg 65 | 0.0129 −0.0153 −0.0000 | 2.62 | 12.341 | 10 |
| 28 | P 73 | 0.0081 0.0000 −0.0183 | 13.23 | 65.513 | 10 |
| 29 | P 73 | 0.0129 0.0153 −0.0000 | 13.06 | 64.599 | 10 |
| 30 | P 73 | 0.0129 −0.0153 −0.0000 | 16.19 | 80.988 | 10 |
| 31 | P 81 | 0.0081 0.0000 −0.0183 | 13.79 | 67.945 | 10 |
| 32 | P 81 | 0.0129 0.0153 −0.0000 | 13.93 | 69.311 | 10 |
| 33 | P 81 | 0.0129 −0.0153 −0.0000 | 13.45 | 66.890 | 10 |
| 34 | O 1 | −0.0081 0.0000 0.0183 | 3.88 | 18.953 | 10 |
| 35 | O 1 | −0.0129 −0.0153 0.0000 | 3.51 | 16.714 | 10 |
| 36 | O 1 | −0.0129 0.0153 0.0000 | 3.92 | 19.907 | 10 |
| 37 | O 9 | −0.0081 0.0000 0.0183 | 6.91 | 34.545 | 10 |
| 38 | O 9 | −0.0129 −0.0153 0.0000 | 4.40 | 21.614 | 10 |
| 39 | O 9 | −0.0129 0.0153 0.0000 | 5.59 | 27.327 | 10 |
| 40 | O 17 | −0.0081 0.0000 0.0183 | 5.38 | 27.100 | 10 |
| 41 | O 17 | −0.0129 −0.0153 0.0000 | 5.17 | 25.258 | 10 |
| 42 | O 17 | −0.0129 0.0153 0.0000 | 6.03 | 30.014 | 10 |
| 43 | O 25 | −0.0081 0.0000 0.0183 | 3.54 | 17.249 | 10 |
| 44 | O 25 | −0.0129 −0.0153 0.0000 | 7.97 | 40.247 | 10 |
| 45 | O 25 | −0.0129 0.0153 0.0000 | 3.65 | 17.407 | 10 |
| 46 | O 33 | −0.0081 0.0000 0.0183 | 5.64 | 27.918 | 10 |
| 47 | O 33 | −0.0129 −0.0153 0.0000 | 5.95 | 29.494 | 10 |
| 48 | O 33 | −0.0129 0.0153 0.0000 | 3.70 | 17.049 | 10 |
| 49 | O 41 | −0.0081 0.0000 0.0183 | 5.47 | 27.008 | 10 |
| 50 | O 41 | −0.0129 −0.0153 0.0000 | 4.07 | 19.094 | 10 |
| 51 | O 41 | −0.0129 0.0153 0.0000 | 5.92 | 28.895 | 10 |
| 52 | O 49 | −0.0081 0.0000 0.0183 | 3.12 | 15.395 | 10 |
| 53 | O 49 | −0.0129 −0.0153 0.0000 | 2.99 | 14.575 | 10 |
| 54 | O 49 | −0.0129 0.0153 0.0000 | 11.06 | 55.930 | 10 |
| 55 | Mg 57 | −0.0081 0.0000 0.0183 | 1.85 | 8.476 | 10 |
| 56 | Mg 57 | −0.0129 −0.0153 0.0000 | 2.98 | 14.045 | 10 |
| 57 | Mg 57 | −0.0129 0.0153 0.0000 | 2.99 | 14.436 | 10 |
| 58 | Mg 65 | −0.0081 0.0000 0.0183 | 1.74 | 7.959 | 10 |
| 59 | Mg 65 | −0.0129 −0.0153 0.0000 | 2.09 | 9.616 | 10 |
| 60 | Mg 65 | −0.0129 0.0153 0.0000 | 2.56 | 12.163 | 10 |
| 61 | P 73 | −0.0081 0.0000 0.0183 | 13.34 | 65.913 | 10 |
| 62 | P 73 | −0.0129 −0.0153 0.0000 | 12.99 | 64.239 | 10 |
| 63 | P 73 | −0.0129 0.0153 0.0000 | 15.64 | 76.832 | 10 |
| 64 | P 81 | −0.0081 0.0000 0.0183 | 13.86 | 68.897 | 10 |
| 65 | P 81 | −0.0129 −0.0153 0.0000 | 13.60 | 66.979 | 10 |
| 66 | P 81 | −0.0129 0.0153 0.0000 | 13.50 | 66.440 | 10 |

## The run that the report quotes

```
DAV:   4    -0.777508461530E+03    0.11697E-01   -0.55161E-02   936   0.114E+00    0.495E-01
DAV:   5    -0.777509434115E+03   -0.97259E-03   -0.11558E-02   960   0.322E-01    0.204E-01
DAV:   6    -0.777508868732E+03    0.56538E-03   -0.18544E-03   952   0.252E-01    0.893E-02
DAV:   7    -0.777508946566E+03   -0.77835E-04   -0.82995E-04   936   0.963E-02    0.504E-02
DAV:   8    -0.777508911428E+03    0.35139E-04   -0.12431E-04   904   0.759E-02    0.165E-02
DAV:   9    -0.777508908389E+03    0.30385E-05   -0.46254E-05   896   0.187E-02    0.549E-03
DAV:  10    -0.777508907625E+03    0.76482E-06   -0.97270E-07   456   0.614E-03
   1 F= -.77750891E+03 E0= -.77750891E+03  d E =-.127978E-10
```

```
  FREE ENERGIE OF THE ION-ELECTRON SYSTEM (eV)
  ---------------------------------------------------
  free  energy   TOTEN  =      -777.50890762 eV

  energy  without entropy=     -777.50890762  energy(sigma->0) =     -777.50890762
 POSITION                                       TOTAL-FORCE (eV/Angst)
 -----------------------------------------------------------------------------------
      6.66371      1.39388     -3.31248        -0.002912      0.006655      0.004376
     13.59095      1.39388     -3.31755        -0.012186      0.011086     -0.007831
      3.91311     -1.39388     -4.95101         0.070044     -0.079252      0.009222
     10.84035     -1.39388     -4.95608        -0.000001     -0.004968     -0.003289
      9.01556      5.51909     -0.82688         0.006751     -0.001079      0.018268
      9.01556     -2.73134     -0.82688        -0.001850      0.005830     -0.008811
      8.48850      2.73134     -7.44168         0.005801     -0.002035      0.007403
      8.48850     -5.51909     -7.44168        -0.013997      0.000789     -0.010597
     13.24875     -1.94966     -4.52812        -0.016106     -0.001955      0.010262
      6.32150     -1.94966     -4.52304        -0.004138     -0.007505     -0.001796
     11.18256      1.94966     -3.74551        -0.000254      0.007693     -0.005850
      4.25532      1.94966     -3.74044         0.006448      0.000251     -0.001071
      6.08011      2.17556     -7.86964         0.011057     -0.002756     -0.003985
     13.00735      2.17556     -7.87472        -0.007187      0.005687     -0.000087
      4.49671     -2.17556     -0.39384        -0.007942     -0.001260      0.005100
     11.42396     -2.17556     -0.39892        -0.005130     -0.010913     -0.008893
     10.68570      2.13142     -6.58373        -0.001228      0.020288      0.003485
     10.68570     -6.11901     -6.58373        -0.000735      0.012800      0.005365
      6.81836      6.11901     -1.68483         0.009552     -0.012721     -0.004301
      6.81836     -2.13142     -1.68483        -0.001288     -0.001090     -0.006968
      8.64315      6.25664     -5.81403         0.407334     -0.093266     -0.107721
      8.64315     -1.99379     -5.81403        -0.002176      0.003265     -0.006017
      8.86091      1.99379     -2.45452        -0.006728     -0.000268      0.004856
      8.86091     -6.25664     -2.45452        -0.002819     -0.000384      0.005104
      6.03765      3.20948     -4.99162        -0.002127     -0.008819      0.003564
     12.96489      3.20948     -4.99670        -0.012312      0.009570     -0.007504
      4.53917     -3.20948     -3.27186         0.002203      0.001594     -0.009198
     11.46641     -3.20948     -3.27694         0.002220      0.002256      0.000366
     13.29120     -0.91573     -7.40614        -0.007652     -0.002420     -0.007562
      6.36396     -0.91573     -7.40106         0.010344     -0.017280      0.001663
     11.14010      0.91573     -0.86749        -0.011394      0.013652     -0.001648
      4.21286      0.91573     -0.86242        -0.001006      0.003580      0.003055
     10.29061      7.45540     -7.29171         0.051849     -0.318193      0.197189
     10.29061     -0.79503     -7.29171        -0.000910     -0.003789      0.002078
      7.21345      0.79503     -0.97684        -0.003499      0.009946     -0.003092
      7.21345     -7.45540     -0.97684        -0.000320      0.017233     -0.014146
      9.03824      3.33019     -5.10605         0.014058     -0.003473     -0.010184
      9.03824     -4.92024     -5.10605        -0.004574      0.004545     -0.000139
      8.46582      4.92024     -3.16251         0.007451      0.000777      0.014808
      8.46582     -3.33019     -3.16251        -0.000713      0.008518      0.001647
      5.72421      0.73711     -5.42615         0.009199      0.000224      0.008044
     12.65145      0.73711     -5.43123        -0.002981      0.012688      0.005496
      4.85261     -0.73711     -2.83733        -0.006844     -0.008014     -0.012327
     11.77986     -0.73711     -2.84240        -0.006746     -0.001428     -0.005146
     13.60465     -3.38811     -6.97160        -0.016492     -0.006874     -0.011365
      6.67740     -3.38811     -6.96653        -0.025881     -0.001245      0.002935
     10.82666      3.38811     -1.30203         0.001308      0.002515      0.001005
      3.89942      3.38811     -1.29695         0.007839     -0.006620      0.007267
     10.68334      5.03331     -6.71471         0.376858     -0.764736     -0.219788
     10.68334     -3.21712     -6.71471        -0.012025      0.006129      0.001884
      6.82073      3.21712     -1.55385         0.007234      0.003400      0.005559
      6.82073     -5.03331     -1.55385         0.005272      0.003085     -0.004122
      8.64552      0.90809     -5.68305         0.012017      0.008486     -0.003403
     15.57276      0.90809     -5.68812         0.007521      0.029893     -0.002266
      1.93130     -0.90809     -2.58043        -0.004706     -0.007330      0.009684
      8.85855     -0.90809     -2.58551        -0.010352     -0.000187     -0.000133
     12.03333     -4.62170     -6.81464         0.000407      0.002330     -0.000699
     12.03333      3.62873     -6.81464         0.047689     -0.057109     -0.008904
      5.47073     -3.62873     -1.45392         0.004538     -0.005634      0.004618
      5.47073      4.62170     -1.45392        -0.014671      0.007048     -0.014804
     14.22277     -0.49649     -5.58820         0.047876     -0.023060     -0.012278
      7.29552     -0.49649     -5.58312         0.000814      0.004410      0.000807
     10.20854      0.49649     -2.68543         0.003970     -0.005462      0.003551
      3.28130      0.49649     -2.68036        -0.006953      0.002479     -0.003954
      7.53936      4.69985     -5.03769         0.006047      0.034575     -0.012125
      7.53936     -3.55058     -5.03769         0.013507     -0.002993      0.005484
      9.96470      3.55058     -3.23087        -0.005171     -0.004843      0.011081
      9.96470     -4.69985     -3.23087        -0.001168     -0.001673     -0.002172
      4.86225      0.57463     -7.35499        -0.029952     -0.012722      0.002333
     11.78949      0.57463     -7.36007         0.008485     -0.009049     -0.000577
      5.71457     -0.57463     -0.90849         0.002781     -0.001266      0.001267
     12.64181     -0.57463     -0.91356         0.006742     -0.006305      0.033020
     10.10433      6.32210     -6.27793        -0.975713      1.295806      0.098934
     10.09147     -1.91302     -6.27792         0.010219     -0.005508      0.000949
      7.41259      1.91302     -1.99064         0.002854     -0.007706     -0.002549
      7.41259     -6.33741     -1.99064         0.001478     -0.008541      0.011213
      9.23738      2.21220     -6.11984        -0.019201     -0.022569      0.004185
      9.23738     -6.03824     -6.11984        -0.001085     -0.037197      0.009645
      8.26668      6.03824     -2.14872        -0.009623      0.012342     -0.025927
      8.26668     -2.21220     -2.14872         0.009431     -0.003320      0.005707
      5.62181      1.86133     -4.40927        -0.006696      0.002815     -0.004480
     12.54905      1.86133     -4.41435         0.010593     -0.024463      0.008994
      4.95501     -1.86133     -3.85421         0.024721      0.015085      0.040070
     11.88226     -1.86133     -3.85929         0.011283      0.001137     -0.004211
     13.70705     -2.26389     -7.98849         0.022962      0.006772      0.020872
      6.77980     -2.26389     -7.98341         0.015662      0.019238     -0.018314
     10.72426      2.26389     -0.28514         0.018699     -0.010745      0.005055
      3.79702      2.26389     -0.28007        -0.015673      0.003553     -0.007236
 -----------------------------------------------------------------------------------
    total drift:                               -0.000058      0.000043      0.000027
```

## Frequencies at the wave vectors that the supercell holds, in THz

(0.500, 0.500, 0.500): 2.70 2.70 3.51 3.51 3.66 3.66 4.21 4.21 4.38 4.38 4.83 4.83 5.15 5.15 5.43 5.43 5.55 5.55 5.68 5.68 5.95 5.95 6.21 6.21 6.47 6.47 6.69 6.69 6.95 6.95 7.65 7.65 7.78 7.78 8.00 8.00 8.15 8.15 8.30 8.30 8.80 8.80 9.07 9.07 9.47 9.47 9.68 9.68 10.27 10.27 10.64 10.64 10.76 10.76 11.39 11.39 11.56 11.56 11.74 11.74 12.16 12.16 12.39 12.39 12.52 12.52 12.89 12.89 13.23 13.23 13.43 13.43 13.86 13.86 14.16 14.16 14.79 14.79 15.24 15.24 16.01 16.01 16.17 16.17 16.44 16.44 16.57 16.57 17.20 17.20 17.64 17.64 17.99 17.99 18.56 18.56 18.70 18.70 19.08 19.08 21.94 21.94 22.61 22.61 29.24 29.24 29.72 29.72 31.12 31.12 31.55 31.55 32.16 32.16 32.37 32.37 32.63 32.63 32.97 32.97 33.65 33.65 33.85 33.85 34.23 34.23 35.33 35.33 36.68 36.68 36.99 36.99

Further known sources of error: the phonons' missing dipole–dipole term.
